# Core levels in the ground state: SiMo3H22, polymorph S41

The nominal charges in SiMo3H22 are Si +4, Mo +6 and H -1.

A core electron's binding energy has two parts: the depth of its level in the ground state, and the energy that the other electrons gain as they screen the hole. Only the first is calculated here. The second differs between sites and between crystals, by as much or more, so these aren't the shifts that a spectrum would show. The levels are from r²SCAN, at a cutoff of 500 eV, on the structure that r²SCAN+rVV10 relaxed, and are repeated in LAK, a meta-GGA of another design, for an error bar.

No hole is made. This crystal would need a supercell of 208 atoms, which wasn't run.

Polymorph S41 has the space group P1 and 52 atoms in its cell. Taken as metals: SiMo3H22, SiMo3.

For reference, H2 and SiMo3 are relaxed in the same way and put through the same calculation. They made up the lowest mixture of competing phases at 0 K in the learned potential of the structure search. DFT may favour another mixture, so a sample that split could hold other phases, with other spectra.

## SiMo3H22, polymorph S41

Within 0.02 Å its space group is P1, and its cell of 52 atoms has these vectors in Å, which fix x, y and z: a₁ = (4.0611, 0.0002, -0.0001); a₂ = (-0.0006, 4.0614, 0.0007); a₃ = (-1.9644, -1.7639, 39.5779). Each atom's number in VASP's tables for this cell (a supercell has its own), its site and its fractional coordinates are:

```
  1 H1    0.41512 0.10916 0.99654
  2 H2    0.91563 0.60898 0.99654
  3 H3    0.44237 0.63329 0.05218
  4 H4    0.37132 0.06610 0.90104
  5 H5    0.96226 0.65013 0.09206
  6 H6    0.88852 0.08462 0.94090
  7 H7    0.86425 0.56848 0.90105
  8 H8    0.46101 0.15071 0.09204
  9 H9    0.51778 0.80692 0.31573
 10 H10   0.01220 0.52808 0.54040
 11 H11   0.83479 0.32001 0.45780
 12 H12   0.46353 0.07007 0.58879
 13 H13   0.35036 0.99237 0.50075
 14 H14   0.41388 0.72444 0.32777
 15 H15   0.89095 0.40242 0.54497
 16 H16   0.47701 0.86078 0.49954
 17 H17   0.56618 0.93145 0.58241
 18 H18   0.96197 0.44717 0.45529
 19 H19   0.20275 0.47291 0.64408
 20 H20   0.45576 0.75082 0.41310
 21 H21   0.40075 0.62880 0.23535
 22 H22   0.71605 0.98406 0.67443
 23 H23   0.85324 0.22452 0.36584
 24 H24   0.83139 0.14550 0.76890
 25 H25   0.24310 0.64019 0.71604
 26 H26   0.89464 0.26868 0.27472
 27 H27   0.54645 0.73553 0.14547
 28 H28   0.75837 0.12812 0.68605
 29 H29   0.96052 0.35541 0.37420
 30 H30   0.88250 0.11028 0.85382
 31 H31   0.53283 0.75571 0.23543
 32 H32   0.35114 0.52329 0.80729
 33 H33   0.90530 0.24800 0.19256
 34 H34   0.77878 0.00588 0.75710
 35 H35   0.41717 0.60671 0.14666
 36 H36   0.28701 0.49706 0.72641
 37 H37   0.02118 0.15472 0.28172
 38 H38   0.79551 0.98317 0.84253
 39 H39   0.33145 0.88183 0.41001
 40 H40   0.30501 0.64733 0.79465
 41 H41   0.03197 0.12045 0.19622
 42 H42   0.18084 0.60124 0.63138
 43 H43   0.97723 0.16423 0.12473
 44 H44   0.35192 0.55274 0.86839
 45 Si1   0.37281 0.57005 0.90586
 46 Si2   0.95952 0.14836 0.08722
 47 Mo1   0.41684 0.61053 0.99978
 48 Mo2   0.44040 0.13156 0.04818
 49 Mo3   0.89067 0.58651 0.94491
 50 Mo4   0.94034 0.63151 0.04820
 51 Mo5   0.39040 0.08639 0.94490
 52 Mo6   0.91358 0.10754 0.99331
```

| Site | Atoms in the cell | Neighbours (within 1.2 times either atom's nearest, as they are or scaled by covalent radii, with no atom but hydrogen between; a cation among anions lists only those) |
| --- | --- | --- |
| H1 | 1 | 6 Mo at 2.03–2.04 Å |
| H2 | 1 | 6 Mo at 2.03–2.04 Å |
| H3 | 1 | 5 Mo at 2.04–2.07 Å |
| H4 | 1 | 1 Mo at 1.74 Å; 2 Si at 2.03–2.05 Å |
| H5 | 1 | 1 Mo at 1.74 Å; 2 Si at 2.04 Å |
| H6 | 1 | 5 Mo at 2.04–2.07 Å |
| H7 | 1 | 1 Mo at 1.74 Å; 2 Si at 2.01–2.06 Å |
| H8 | 1 | 1 Mo at 1.74 Å; 2 Si at 2.04–2.04 Å |
| H9 | 1 | 1 H at 0.74 Å |
| H10 | 1 | 1 H at 0.74 Å |
| H11 | 1 | 1 H at 0.74 Å |
| H12 | 1 | 1 H at 0.74 Å |
| H13 | 1 | 1 H at 0.74 Å |
| H14 | 1 | 1 H at 0.74 Å |
| H15 | 1 | 1 H at 0.74 Å |
| H16 | 1 | 1 H at 0.74 Å |
| H17 | 1 | 1 H at 0.74 Å |
| H18 | 1 | 1 H at 0.74 Å |
| H19 | 1 | 1 H at 0.74 Å |
| H20 | 1 | 1 H at 0.74 Å |
| H21 | 1 | 1 H at 0.74 Å |
| H22 | 1 | 1 H at 0.74 Å |
| H23 | 1 | 1 H at 0.74 Å |
| H24 | 1 | 1 H at 0.74 Å |
| H25 | 1 | 1 H at 0.74 Å |
| H26 | 1 | 1 H at 0.74 Å |
| H27 | 1 | 1 H at 0.75 Å |
| H28 | 1 | 1 H at 0.74 Å |
| H29 | 1 | 1 H at 0.74 Å |
| H30 | 1 | 1 H at 0.75 Å |
| H31 | 1 | 1 H at 0.74 Å |
| H32 | 1 | 1 H at 0.74 Å |
| H33 | 1 | 1 H at 0.74 Å |
| H34 | 1 | 1 H at 0.74 Å |
| H35 | 1 | 1 H at 0.75 Å |
| H36 | 1 | 1 H at 0.74 Å |
| H37 | 1 | 1 H at 0.74 Å |
| H38 | 1 | 1 H at 0.75 Å |
| H39 | 1 | 1 H at 0.74 Å |
| H40 | 1 | 1 H at 0.74 Å |
| H41 | 1 | 1 H at 0.74 Å |
| H42 | 1 | 1 H at 0.74 Å |
| H43 | 1 | 1 Si at 1.48 Å |
| H44 | 1 | 1 Si at 1.48 Å |
| Si1 | 1 | 1 H at 1.48 Å; 4 H at 2.01–2.06 Å |
| Si2 | 1 | 1 H at 1.48 Å; 4 H at 2.04–2.04 Å |
| Mo1 | 1 | 5 H at 2.03–2.07 Å |
| Mo2 | 1 | 4 H at 1.74–2.04 Å |
| Mo3 | 1 | 4 H at 1.74–2.04 Å |
| Mo4 | 1 | 4 H at 1.74–2.04 Å |
| Mo5 | 1 | 4 H at 1.74–2.04 Å |
| Mo6 | 1 | 5 H at 2.03–2.07 Å |

The ground state in r²SCAN, on a 8×8×1 mesh, where the Fermi level is at -0.5379 eV. Its core levels, by atom, are:

```
       N       E                     dE             d eps       ncg     rms          rms(c)
DAV:  26    -0.329604491254E+03   -0.71587E-05   -0.27945E-05  7296   0.167E-02
   1 F= -.32960449E+03 E0= -.32959635E+03  d E =-.162857E-01

the core state eigenenergies are
   1-
   2-
   3-
   4-
   5-
   6-
   7-
   8-
   9-
  10-
  11-
  12-
  13-
  14-
  15-
  16-
  17-
  18-
  19-
  20-
  21-
  22-
  23-
  24-
  25-
  26-
  27-
  28-
  29-
  30-
  31-
  32-
  33-
  34-
  35-
  36-
  37-
  38-
  39-
  40-
  41-
  42-
  43-
  44-
  45-  1s  -1807.7322  2s   -142.5444  2p    -98.1867
  46-  1s  -1807.7409  2s   -142.5514  2p    -98.1939
  47-  1s -19912.8537  2s  -2830.8480  2p  -2535.8762  3s   -489.1107  3p   -391.1587
       3d   -231.5573
  48-  1s -19913.0233  2s  -2831.0361  2p  -2536.0638  3s   -489.2874  3p   -391.3355
       3d   -231.7360
  49-  1s -19913.0181  2s  -2831.0315  2p  -2536.0591  3s   -489.2839  3p   -391.3320
       3d   -231.7325
  50-  1s -19913.0220  2s  -2831.0347  2p  -2536.0624  3s   -489.2860  3p   -391.3342
       3d   -231.7347
  51-  1s -19913.0173  2s  -2831.0307  2p  -2536.0583  3s   -489.2830  3p   -391.3312
       3d   -231.7317
  52-  1s -19912.8526  2s  -2830.8471  2p  -2535.8753  3s   -489.1101  3p   -391.1581
       3d   -231.5567
```

The ground state in LAK, on a 8×8×1 mesh, where the Fermi level is at -0.4462 eV. Its core levels, by atom, are:

```
       N       E                     dE             d eps       ncg     rms          rms(c)
DAV:  27    -0.713633795621E+02    0.46236E-06   -0.42225E-05  6816   0.238E-02
   1 F= -.71363380E+02 E0= -.71355709E+02  d E =-.153404E-01

the core state eigenenergies are
   1-
   2-
   3-
   4-
   5-
   6-
   7-
   8-
   9-
  10-
  11-
  12-
  13-
  14-
  15-
  16-
  17-
  18-
  19-
  20-
  21-
  22-
  23-
  24-
  25-
  26-
  27-
  28-
  29-
  30-
  31-
  32-
  33-
  34-
  35-
  36-
  37-
  38-
  39-
  40-
  41-
  42-
  43-
  44-
  45-  1s  -1810.6542  2s   -144.6403  2p    -99.9244
  46-  1s  -1810.6627  2s   -144.6482  2p    -99.9323
  47-  1s -19931.7686  2s  -2841.0964  2p  -2547.1093  3s   -493.6429  3p   -395.5625
       3d   -235.7728
  48-  1s -19931.9479  2s  -2841.2932  2p  -2547.3064  3s   -493.8283  3p   -395.7480
       3d   -235.9597
  49-  1s -19931.9495  2s  -2841.2956  2p  -2547.3087  3s   -493.8315  3p   -395.7512
       3d   -235.9629
  50-  1s -19931.9478  2s  -2841.2931  2p  -2547.3063  3s   -493.8283  3p   -395.7481
       3d   -235.9598
  51-  1s -19931.9468  2s  -2841.2928  2p  -2547.3060  3s   -493.8287  3p   -395.7485
       3d   -235.9601
  52-  1s -19931.7696  2s  -2841.0970  2p  -2547.1100  3s   -493.6431  3p   -395.5626
       3d   -235.7730
```

A level's depth is the Fermi level less its own energy:

| Site | Shell | Depth in r²SCAN (eV) | Depth in LAK (eV) |
| --- | --- | --- | --- |
| Si1 | 2p | 97.649 | 99.478 |
| Si2 | 2p | 97.656 | 99.486 |
| Mo1 | 3d | 231.019 | 235.327 |
| Mo2 | 3d | 231.198 | 235.513 |
| Mo3 | 3d | 231.195 | 235.517 |
| Mo4 | 3d | 231.197 | 235.514 |
| Mo5 | 3d | 231.194 | 235.514 |
| Mo6 | 3d | 231.019 | 235.327 |

## SiMo3, a competing phase

Within 0.02 Å its space group is Pm-3n, and its cell of 8 atoms has these vectors in Å, which fix x, y and z: a₁ = (4.8720, 0.0000, 0.0000); a₂ = (0.0000, 4.8720, 0.0000); a₃ = (0.0000, 0.0000, 4.8720). Each atom's number in VASP's tables for this cell (a supercell has its own), its site and its fractional coordinates are:

```
  1 Si1   0.00000 0.00000 0.00000
  2 Si1   0.50000 0.50000 0.50000
  3 Mo1   0.50000 0.00000 0.75000
  4 Mo1   0.50000 0.00000 0.25000
  5 Mo1   0.00000 0.25000 0.50000
  6 Mo1   0.00000 0.75000 0.50000
  7 Mo1   0.25000 0.50000 0.00000
  8 Mo1   0.75000 0.50000 0.00000
```

| Site | Atoms in the cell | Neighbours (within 1.2 times either atom's nearest, as they are or scaled by covalent radii, with no atom but hydrogen between; a cation among anions lists only those) |
| --- | --- | --- |
| Si1 | 2 | 12 Mo at 2.72 Å |
| Mo1 | 6 | 2 Mo at 2.44 Å; 4 Si at 2.72 Å |

The ground state in r²SCAN, on a 7×7×7 mesh, where the Fermi level is at 12.6740 eV. Its core levels, by atom, are:

```
       N       E                     dE             d eps       ncg     rms          rms(c)
DAV:  10    -0.181358229470E+03   -0.59346E-06   -0.57297E-06  1920   0.629E-03
   1 F= -.18135823E+03 E0= -.18134808E+03  d E =-.202905E-01

the core state eigenenergies are
   1-  1s  -1795.0495  2s   -129.7983  2p    -85.4432
   2-  1s  -1795.0495  2s   -129.7983  2p    -85.4432
   3-  1s -19900.2067  2s  -2818.2072  2p  -2523.2353  3s   -476.4687  3p   -378.5168
       3d   -218.9158
   4-  1s -19900.2067  2s  -2818.2072  2p  -2523.2353  3s   -476.4687  3p   -378.5168
       3d   -218.9158
   5-  1s -19900.2067  2s  -2818.2072  2p  -2523.2353  3s   -476.4687  3p   -378.5168
       3d   -218.9158
   6-  1s -19900.2067  2s  -2818.2072  2p  -2523.2353  3s   -476.4687  3p   -378.5168
       3d   -218.9158
   7-  1s -19900.2067  2s  -2818.2072  2p  -2523.2353  3s   -476.4687  3p   -378.5168
       3d   -218.9158
   8-  1s -19900.2067  2s  -2818.2072  2p  -2523.2353  3s   -476.4687  3p   -378.5168
       3d   -218.9158
```

The ground state in LAK, on a 7×7×7 mesh, where the Fermi level is at 12.8910 eV. Its core levels, by atom, are:

```
       N       E                     dE             d eps       ncg     rms          rms(c)
DAV:  10     0.783891233878E+02   -0.65137E-06   -0.85000E-06  1920   0.845E-03
   1 F= 0.78389123E+02 E0= 0.78400655E+02  d E =-.230634E-01

the core state eigenenergies are
   1-  1s  -1797.7900  2s   -131.7309  2p    -87.0167
   2-  1s  -1797.7900  2s   -131.7309  2p    -87.0167
   3-  1s -19918.9824  2s  -2828.3207  2p  -2534.3336  3s   -480.8644  3p   -382.7841
       3d   -222.9950
   4-  1s -19918.9824  2s  -2828.3207  2p  -2534.3336  3s   -480.8644  3p   -382.7841
       3d   -222.9950
   5-  1s -19918.9824  2s  -2828.3207  2p  -2534.3336  3s   -480.8644  3p   -382.7841
       3d   -222.9950
   6-  1s -19918.9824  2s  -2828.3207  2p  -2534.3336  3s   -480.8644  3p   -382.7841
       3d   -222.9950
   7-  1s -19918.9824  2s  -2828.3207  2p  -2534.3336  3s   -480.8644  3p   -382.7841
       3d   -222.9950
   8-  1s -19918.9824  2s  -2828.3207  2p  -2534.3336  3s   -480.8644  3p   -382.7841
       3d   -222.9950
```

A level's depth is the Fermi level less its own energy:

| Site | Shell | Depth in r²SCAN (eV) | Depth in LAK (eV) |
| --- | --- | --- | --- |
| Si1 | 2p | 98.117 | 99.908 |
| Mo1 | 3d | 231.590 | 235.886 |

## Shifts

A shift is a site's depth less the mean of that element's depths in the reference, weighted by atoms.

| Line | Phase | Site | Atoms | Reference | That shell's level, without the hole (eV) |
| --- | --- | --- | --- | --- | --- |
| Si 2p | S41 | Si1 | 1 | SiMo3 | -0.47 ± 0.04 |
| Si 2p | S41 | Si2 | 1 | SiMo3 | -0.46 ± 0.04 |
| Si 2p | SiMo3 | Si1 | 2 | SiMo3 | the reference |
| Mo 3d | S41 | Mo1 | 1 | SiMo3 | -0.57 ± 0.01 |
| Mo 3d | S41 | Mo2 | 1 | SiMo3 | -0.39 ± 0.02 |
| Mo 3d | S41 | Mo3 | 1 | SiMo3 | -0.40 ± 0.03 |
| Mo 3d | S41 | Mo4 | 1 | SiMo3 | -0.39 ± 0.02 |
| Mo 3d | S41 | Mo5 | 1 | SiMo3 | -0.40 ± 0.02 |
| Mo 3d | S41 | Mo6 | 1 | SiMo3 | -0.57 ± 0.01 |
| Mo 3d | SiMo3 | Mo1 | 6 | SiMo3 | the reference |

## Wall times

Each is the whole time from the start to the converged result. Like runs can differ several times over from one machine to another.

```
VASP, r²SCAN, core levels, SiMo3H22 (S41), 52 atoms, 500 eV, 8×8×1 k-points: 23.9 min on 16 virtual CPU cores (AMD EPYC)
VASP, LAK, core levels, SiMo3H22 (S41), 52 atoms, 500 eV, 8×8×1 k-points: 20.5 min on 16 virtual CPU cores (AMD EPYC)
VASP, r²SCAN, core levels, SiMo3, 8 atoms, 500 eV, 7×7×7 k-points: 0.63 min on 16 virtual CPU cores (Intel(R) Xeon(R) Processor)
VASP, LAK, core levels, SiMo3, 8 atoms, 500 eV, 7×7×7 k-points: 0.85 min on 16 virtual CPU cores (AMD EPYC)
```
